# Excerpts of the DFT runs: TiSi3PbSe9

Calculated with VASP (r²SCAN+rVV10).

The nominal charges in TiSi3PbSe9 are Ti +4, Si +4, Pb +2 and Se -2.

VASP, the last line of OSZICAR for every state that had DFT:
polymorph F2, state F2-1, 56 atoms: 1 F= -.93217164E+03 E0= -.93217164E+03  d E =-.103784E-51
    E0 / atoms = -932.17164 / 56 = -16.64592 eV
polymorph S35, state S35, 56 atoms: 1 F= -.93173775E+03 E0= -.93173775E+03  d E =-.296245E-21
    E0 / atoms = -931.73775 / 56 = -16.63817 eV
polymorph F1, state F1-1, 42 atoms: 1 F= -.69875986E+03 E0= -.69875986E+03  d E =-.821001E-13
    E0 / atoms = -698.75986 / 42 = -16.63714 eV
polymorph S17, state S17, 28 atoms: 1 F= -.46579408E+03 E0= -.46579408E+03  d E =-.534297E-16
    E0 / atoms = -465.79408 / 28 = -16.63550 eV
polymorph S59, state S59, 28 atoms: 1 F= -.46572348E+03 E0= -.46572348E+03  d E =-.182513-122
    E0 / atoms = -465.72348 / 28 = -16.63298 eV
polymorph S23, state S23, 28 atoms: 1 F= -.46572181E+03 E0= -.46572181E+03  d E =-.279356E-19
    E0 / atoms = -465.72181 / 28 = -16.63292 eV
polymorph S56, state S56, 28 atoms: 1 F= -.46571648E+03 E0= -.46571648E+03  d E =-.312096E-78
    E0 / atoms = -465.71648 / 28 = -16.63273 eV
polymorph S91, state S91, 28 atoms: 1 F= -.46568204E+03 E0= -.46568204E+03  d E =-.110277E-47
    E0 / atoms = -465.68204 / 28 = -16.63150 eV
polymorph S96, state S96, 42 atoms: 1 F= -.69852225E+03 E0= -.69852225E+03  d E =-.141830E-36
    E0 / atoms = -698.52225 / 42 = -16.63148 eV
polymorph S15, state S15, 14 atoms: 1 F= -.23283949E+03 E0= -.23283949E+03  d E =-.128995E-23
    E0 / atoms = -232.83949 / 14 = -16.63139 eV
polymorph S97, state S89, 28 atoms: 1 F= -.46566891E+03 E0= -.46566891E+03  d E =-.108855E-91
    E0 / atoms = -465.66891 / 28 = -16.63103 eV
polymorph S21, state S21, 14 atoms: 1 F= -.23283280E+03 E0= -.23283280E+03  d E =-.111138E-40
    E0 / atoms = -232.83280 / 14 = -16.63091 eV
polymorph S97, state S97, 56 atoms: 1 F= -.93132533E+03 E0= -.93132533E+03  d E =-.162424E-31
    E0 / atoms = -931.32533 / 56 = -16.63081 eV
polymorph S108, state S108, 28 atoms: 1 F= -.46565112E+03 E0= -.46565112E+03  d E =-.573750E-83
    E0 / atoms = -465.65112 / 28 = -16.63040 eV
polymorph S13, state S13, 28 atoms: 1 F= -.46564704E+03 E0= -.46564704E+03  d E =-.977085E-13
    E0 / atoms = -465.64704 / 28 = -16.63025 eV
polymorph S26, state S26, 42 atoms: 1 F= -.69836190E+03 E0= -.69836190E+03  d E =-.195550E-29
    E0 / atoms = -698.36190 / 42 = -16.62766 eV
polymorph S404, state S404, 28 atoms: 1 F= -.46538738E+03 E0= -.46538738E+03  d E =-.569312E-22
    E0 / atoms = -465.38738 / 28 = -16.62098 eV
polymorph F1, state F1-SQS, 42 atoms: 1 F= -.69535882E+03 E0= -.69535764E+03  d E =-.236149E-02
    E0 / atoms = -695.35764 / 42 = -16.55613 eV
The same for the competing phases that are in no reaction up to 1200 K:
PbSe (a lone molecule), 2 atoms: 1 F= -.68388841E+02 E0= -.68388841E+02  d E =-.142161E-12
    E0 / atoms = -68.38884 / 2 = -34.19442 eV
Se2Si (a lone molecule), 3 atoms: 1 F= -.35734031E+02 E0= -.35734031E+02  d E =-.129153E-19
    E0 / atoms = -35.73403 / 3 = -11.91134 eV

VASP's OSZICAR for state F2-1:
       N       E                     dE             d eps       ncg     rms          rms(c)
DAV:   1    -0.936833279531E+03   -0.93683E+03   -0.13511E+01  9880   0.292E+01    0.138E+01
DAV:   2    -0.939841796724E+03   -0.30085E+01   -0.21518E+01 10080   0.494E+01    0.200E+01
DAV:   3    -0.933501461284E+03    0.63403E+01   -0.14000E+01  9776   0.356E+01    0.852E+00
DAV:   4    -0.932740108280E+03    0.76135E+00   -0.16141E+00  9936   0.425E+00    0.630E+00
DAV:   5    -0.932165172839E+03    0.57494E+00   -0.71401E-01 11136   0.494E+00    0.286E+00
DAV:   6    -0.932208328640E+03   -0.43156E-01   -0.46769E-01 11064   0.403E+00    0.163E+00
DAV:   7    -0.932171260226E+03    0.37068E-01   -0.14171E-01  9632   0.333E+00    0.420E-01
DAV:   8    -0.932172071277E+03   -0.81105E-03   -0.22849E-02 10112   0.647E-01    0.196E-01
DAV:   9    -0.932171638526E+03    0.43275E-03   -0.26141E-03 10488   0.265E-01    0.685E-02
DAV:  10    -0.932171715757E+03   -0.77231E-04   -0.98443E-04  9720   0.954E-02    0.649E-02
DAV:  11    -0.932171636085E+03    0.79672E-04   -0.18903E-04  9008   0.102E-01    0.167E-02
DAV:  12    -0.932171637265E+03   -0.11802E-05   -0.47780E-05  6476   0.280E-02
   1 F= -.93217164E+03 E0= -.93217164E+03  d E =-.103784E-51

VASP's OUTCAR for state F2-1, positions and forces, with the atoms in the order Si Si Si Si Si Si Si Si Si Si Si Si Ti Ti Ti Ti Se Se Se Se Se Se Se Se Se Se Se Se Se Se Se Se Se Se Se Se Se Se Se Se Se Se Se Se Se Se Se Se Se Se Se Se Pb Pb Pb Pb:
 POSITION                                       TOTAL-FORCE (eV/Angst)
 -----------------------------------------------------------------------------------
      3.95262     13.93792     15.65113         0.000742      0.002753     -0.000832
      2.20972     10.00617      0.51823         0.001871      0.001504      0.001443
      6.90157     14.87827     13.85157        -0.003250      0.002218     -0.000986
      5.39543      8.97836      2.30550         0.001557     -0.006886      0.006914
      5.21445     10.66688      5.46751        -0.000438     -0.002689     -0.007214
      1.06735     12.82939     10.91580         0.002705     -0.004398      0.008749
      5.04627      6.33201     16.03880        -0.001871     -0.001504     -0.001443
      3.30336      2.40026      0.90589        -0.000742     -0.002753      0.000832
      1.86056      7.35982     14.25152        -0.001557      0.006886     -0.006914
      0.35441      1.45991      2.70545         0.003250     -0.002218      0.000986
      6.18864      3.50879      5.64123        -0.002705      0.004398     -0.008749
      2.04154      5.67130     11.08951         0.000438      0.002689      0.007214
      1.81319     11.04465      7.44070         0.010716      0.011469      0.007146
      4.50972     12.30740      8.94803        -0.005195     -0.010924     -0.000996
      2.74626      4.03078      7.60900         0.005195      0.010924      0.000996
      5.44280      5.29353      9.11632        -0.010716     -0.011469     -0.007146
      3.56566     10.04451      8.75467        -0.003267     -0.010307      0.006992
      2.71821     13.32307      7.67723         0.004439      0.000274     -0.003078
      3.33272     12.85705     11.18653        -0.000059     -0.004506      0.011507
      2.53584     12.16368      1.19428         0.002622      0.003735      0.006005
      6.54581     10.91547      9.88411         0.006273      0.007028     -0.006260
      6.04682     14.77315     15.97322        -0.005172      0.008183     -0.000802
      3.64050     11.78164     14.97870         0.000658     -0.002974     -0.008854
      2.97430     15.46960     14.23931         0.002708     -0.000366      0.000596
      2.94960     10.59618      5.19627         0.007411     -0.000314     -0.008612
      6.44797     12.77131     13.07256        -0.008651      0.007090     -0.000501
      5.87321     12.52160      6.60100         0.001018      0.003011      0.006622
      5.93679     10.96799      3.30858        -0.002259      0.000710     -0.001343
      1.42304      9.19782     13.08202        -0.001407     -0.010882      0.018830
      6.11546     14.34330      9.57210         0.006411     -0.002303     -0.002602
      6.32635      9.09036      6.71943        -0.003715     -0.002987      0.006227
      3.17811      8.42259      1.86674        -0.001930      0.001232      0.004791
      1.41673     14.38419      3.99097         0.000880     -0.004642     -0.001312
      6.22657      9.26517      0.18867         0.005762     -0.001704      0.003235
      4.53777      3.01511      8.87980        -0.004439     -0.000274      0.003078
      3.69032      6.29367      7.80236         0.003267      0.010307     -0.006992
      4.30639      5.74200     11.36076        -0.007411      0.000314      0.008612
      3.61549      4.55654      1.57833        -0.000658      0.002974      0.008854
      1.38278      3.81658      9.95603        -0.001018     -0.003011     -0.006622
      1.02941      7.07301     16.36836        -0.005762      0.001704     -0.003235
      4.72014      4.17450     15.36275        -0.002622     -0.003735     -0.006005
      4.07787      7.91559     14.69028         0.001930     -0.001232     -0.004791
      3.92327      3.48113      5.37050         0.000059      0.004506     -0.011507
      1.31920      5.37019     13.24845         0.002259     -0.000710      0.001343
      0.71018      5.42271      6.67291        -0.006273     -0.007028      0.006260
      0.80802      3.56687      3.48447         0.008651     -0.007090      0.000501
      5.83926      1.95399     12.56605        -0.000880      0.004642      0.001312
      0.92963      7.24782      9.83759         0.003715      0.002987     -0.006227
      1.14052      1.99488      6.98492        -0.006411      0.002303      0.002602
      4.28169      0.86858      2.31771        -0.002708      0.000366     -0.000596
      5.83294      7.14036      3.47500         0.001407      0.010882     -0.018830
      1.20917      1.56503      0.58380         0.005172     -0.008183      0.000802
      3.50655      1.14623     11.22917         0.001726     -0.000854      0.001913
      2.09253      7.70888      4.87455        -0.000781      0.003745     -0.001184
      5.16345      8.62930     11.68247         0.000781     -0.003745      0.001184
      3.74944     15.19195      5.32786        -0.001726      0.000854     -0.001913
 -----------------------------------------------------------------------------------
    total drift:                               -0.000000      0.000000      0.000000
